# More states and competing phases in DFT: Dy3V3Pb2F32

DFT here is VASP in r²SCAN+rVV10.

DyVF8, as DFT relaxed it:
P-1; a 4.355, b 8.527, c 13.284, α 84.9, β 83.2, γ 88.9
Dy 2i 0.490 0.894 0.382
Dy 2i 0.591 0.392 0.382
V 2i 0.057 0.130 0.166
V 2i 0.581 0.632 0.159
F 2i 0.177 0.736 0.751
F 2i 0.182 0.027 0.760
F 2i 0.722 0.009 0.895
F 2i 0.289 0.102 0.275
F 2i 0.272 0.287 0.110
F 2i 0.795 0.147 0.080
F 2i 0.557 0.132 0.442
F 2i 0.984 0.875 0.416
F 2i 0.632 0.234 0.751
F 2i 0.636 0.527 0.759
F 2i 0.174 0.399 0.736
F 2i 0.072 0.379 0.416
F 2i 0.781 0.790 0.098
F 2i 0.288 0.646 0.084
F 2i 0.786 0.493 0.093
F 2i 0.490 0.633 0.442
Dy has 8 F at 2.19–2.43 Å; V has 6 F at 1.70–1.88 Å.

The relaxation of DyVF8 on the coarser k-mesh, printed by the script:
step   energy/eV  volume/Å³  force/(eV/Å)  pressure/GPa  cycles
   1  -423.01916    498.115        0.8598        -0.904       9
   2  -423.04658    488.216        0.8817         -0.05      13
   3  -423.12584    486.284        0.1622         0.231      13
   4  -423.11647    488.793        0.1601        -0.274      13
   5  -423.13266    487.871        0.0229        -0.003      13

VASP's OSZICAR for DyVF8, on the final 5×3×2 k-mesh:
       N       E                     dE             d eps       ncg     rms          rms(c)
DAV:   1    -0.424027977591E+03   -0.42403E+03   -0.68750E+00 11926   0.311E+01    0.711E+00
DAV:   2    -0.423524844153E+03    0.50313E+00   -0.32759E+00 12152   0.318E+01    0.574E+00
DAV:   3    -0.423184103727E+03    0.34074E+00   -0.68241E-01 12084   0.150E+01    0.243E+00
DAV:   4    -0.423140159770E+03    0.43944E-01   -0.16834E-01 12352   0.428E+00    0.129E+00
DAV:   5    -0.423136035193E+03    0.41246E-02   -0.38305E-02 11362   0.195E+00    0.489E-01
DAV:   6    -0.423134364940E+03    0.16703E-02   -0.14525E-02 12104   0.111E+00    0.270E-01
DAV:   7    -0.423134316624E+03    0.48316E-04   -0.51217E-03 11980   0.648E-01    0.174E-01
DAV:   8    -0.423134330676E+03   -0.14052E-04   -0.92834E-04 12312   0.256E-01    0.102E-01
DAV:   9    -0.423134213384E+03    0.11729E-03   -0.41066E-04 11254   0.193E-01    0.278E-02
DAV:  10    -0.423134204764E+03    0.86198E-05   -0.14796E-04  9904   0.977E-02    0.196E-02
DAV:  11    -0.423134194614E+03    0.10149E-04   -0.17361E-05  5392   0.587E-02
   1 F= -.42313419E+03 E0= -.42313419E+03  d E =-.496946E-45

VPbF9, as DFT relaxed it:
P-1; a 4.872, b 5.740, c 11.523, α 83.5, β 80.2, γ 90.0
V 2i 0.180 0.824 0.177
Pb 2i 0.742 0.275 0.388
F 2i 0.344 0.069 0.100
F 2i 0.532 0.701 0.719
F 2i 0.975 0.747 0.508
F 2i 0.351 0.626 0.093
F 2i 0.893 0.842 0.106
F 1h 0.500 0.500 0.500
F 2i 0.962 0.567 0.277
F 2i 0.387 0.795 0.286
F 2i 0.044 0.978 0.717
F 1f 0.500 0.000 0.500
V has 6 F at 1.70–1.96 Å; Pb has 6 F at 1.97–2.15 Å.

The relaxation of VPbF9 on the coarser k-mesh, printed by the script:
step   energy/eV  volume/Å³  force/(eV/Å)  pressure/GPa  cycles
   1  -248.85598    317.432        0.7521         2.363      12
   2   -248.8493    323.821        0.7306         1.886      17
   3  -248.94761    315.317        0.0915         0.279      13
   4  -248.94997    315.442        0.0208         0.021      13

VASP's OSZICAR for VPbF9, on the final 5×4×2 k-mesh:
       N       E                     dE             d eps       ncg     rms          rms(c)
DAV:   1    -0.249399909512E+03   -0.24940E+03   -0.32150E+00  8139   0.250E+01    0.499E+00
DAV:   2    -0.249460721459E+03   -0.60812E-01   -0.14200E+00  9440   0.268E+01    0.627E+00
DAV:   3    -0.248949256361E+03    0.51147E+00   -0.38486E-01  9306   0.169E+01    0.942E-01
DAV:   4    -0.248950563642E+03   -0.13073E-02   -0.78381E-02  9896   0.208E+00    0.441E-01
DAV:   5    -0.248951270575E+03   -0.70693E-03   -0.53216E-03  9528   0.868E-01    0.209E-01
DAV:   6    -0.248951568249E+03   -0.29767E-03   -0.15113E-03 10160   0.370E-01    0.558E-02
DAV:   7    -0.248951555413E+03    0.12836E-04   -0.12427E-04  7888   0.176E-01    0.218E-02
DAV:   8    -0.248951553680E+03    0.17329E-05   -0.68215E-05  7568   0.697E-02    0.103E-02
DAV:   9    -0.248951546635E+03    0.70452E-05   -0.75587E-06  3696   0.449E-02    0.411E-03
DAV:  10    -0.248951542927E+03    0.37074E-05   -0.42548E-06  3536   0.246E-02
   1 F= -.24895154E+03 E0= -.24895154E+03  d E =-.504453E-25

DyPb2F11, as DFT relaxed it:
P-1; a 7.772, b 7.902, c 7.910, α 115.7, β 109.4, γ 100.9
Dy 2i 0.237 0.224 0.488
Pb 2i 0.633 0.831 0.998
Pb 2i 0.160 0.610 0.267
F 2i 0.394 0.561 0.752
F 2i 0.236 0.097 0.164
F 2i 0.277 0.929 0.415
F 2i 0.117 0.648 0.007
F 2i 0.952 0.692 0.357
F 2i 0.610 0.102 0.192
F 2i 0.761 0.608 0.941
F 2i 0.581 0.750 0.200
F 2i 0.074 0.003 0.745
F 2i 0.454 0.682 0.468
F 2i 0.885 0.595 0.637
Dy has 8 F at 2.23–2.30 Å; Pb has 7 F at 2.07–2.30 Å.

The relaxation of DyPb2F11 on the coarser k-mesh, printed by the script:
step   energy/eV  volume/Å³  force/(eV/Å)  pressure/GPa  cycles
   1  -425.17795    382.279        0.6445         3.002       9
   2  -425.18603    374.676        0.6556         3.532      13
   3  -425.39133    378.274        0.0937        -0.139      12
   4  -425.38766    383.592        0.1046        -0.155      11
   5  -425.40658    379.987        0.0305         0.139      11

VASP's OSZICAR for DyPb2F11, on the final 4×4×4 k-mesh:
       N       E                     dE             d eps       ncg     rms          rms(c)
DAV:   1    -0.425444824081E+03   -0.42544E+03   -0.44575E+00 14501   0.191E+01    0.397E+00
DAV:   2    -0.425412460826E+03    0.32363E-01   -0.52072E-01 18880   0.542E+00    0.117E+00
DAV:   3    -0.425408720726E+03    0.37401E-02   -0.71602E-02 19237   0.191E+00    0.776E-01
DAV:   4    -0.425409107568E+03   -0.38684E-03   -0.60608E-03 16968   0.746E-01    0.489E-01
DAV:   5    -0.425408994384E+03    0.11318E-03   -0.20549E-03 16960   0.367E-01    0.562E-02
DAV:   6    -0.425408993393E+03    0.99088E-06   -0.15305E-04 19008   0.875E-02    0.234E-02
DAV:   7    -0.425408991010E+03    0.23837E-05   -0.70929E-06  7976   0.262E-02
   1 F= -.42540899E+03 E0= -.42540899E+03  d E =-.153393E-22

DyV2F13, as DFT relaxed it:
C2; a 19.655, b 5.221, c 8.628, α 90.0, β 103.3, γ 90.0
Dy 4c 0.257 0.206 0.182
V 4c 0.366 0.206 0.656
V 4c 0.088 0.188 0.824
F 4c 0.472 0.490 0.121
F 4c 0.452 0.965 0.138
F 4c 0.358 0.677 0.969
F 4c 0.187 0.421 0.322
F 4c 0.096 0.684 0.145
F 4c 0.313 0.220 0.450
F 4c 0.235 0.562 0.047
F 4c 0.160 0.378 0.774
F 4c 0.073 0.524 0.406
F 4c 0.097 0.996 0.369
F 4c 0.360 0.398 0.205
F 4c 0.451 0.673 0.374
F 4c 0.209 0.887 0.293
Dy has 8 F at 2.16–2.34 Å; V has 6 F at 1.71–1.88 Å.

The relaxation of DyV2F13 on the coarser k-mesh, printed by the script:
step   energy/eV  volume/Å³  force/(eV/Å)  pressure/GPa  cycles
   1  -306.97766    436.818        0.3508         0.333      12
   2  -306.98105    428.136          0.37         0.854      13
   3  -307.00745    430.519        0.0512         0.056      12
   4   -306.9955    432.325        0.1263        -0.278      12
   5  -307.00958    430.814        0.0142        -0.011      14

VASP's OSZICAR for DyV2F13, on the final 5×3×3 k-mesh:
       N       E                     dE             d eps       ncg     rms          rms(c)
DAV:   1    -0.307474047009E+03   -0.30747E+03   -0.47358E+00 13092   0.289E+01    0.559E+00
DAV:   2    -0.307320658369E+03    0.15339E+00   -0.20728E+00 13708   0.274E+01    0.504E+00
DAV:   3    -0.307030090033E+03    0.29057E+00   -0.42674E-01 14196   0.134E+01    0.193E+00
DAV:   4    -0.307013353472E+03    0.16737E-01   -0.87346E-02 14660   0.294E+00    0.102E+00
DAV:   5    -0.307010432935E+03    0.29205E-02   -0.22023E-02 13748   0.126E+00    0.315E-01
DAV:   6    -0.307009360627E+03    0.10723E-02   -0.36147E-03 13348   0.724E-01    0.130E-01
DAV:   7    -0.307009550469E+03   -0.18984E-03   -0.16602E-03 14084   0.373E-01    0.924E-02
DAV:   8    -0.307009598829E+03   -0.48360E-04   -0.19057E-04 13516   0.199E-01    0.517E-02
DAV:   9    -0.307009618714E+03   -0.19885E-04   -0.20776E-04 12900   0.129E-01    0.171E-02
DAV:  10    -0.307009613637E+03    0.50771E-05   -0.19388E-05  6308   0.701E-02
   1 F= -.30700961E+03 E0= -.30700961E+03  d E =-.390667E-59

V2PbF14, as DFT relaxed it:
P-1; a 4.948, b 5.265, c 8.756, α 87.2, β 74.6, γ 89.6
V 2i 0.641 0.763 0.690
Pb 1a 0.000 0.000 0.000
F 2i 0.624 0.386 0.361
F 2i 0.110 0.253 0.485
F 2i 0.752 0.500 0.781
F 2i 0.092 0.051 0.226
F 2i 0.530 0.068 0.651
F 2i 0.810 0.678 0.084
F 2i 0.605 0.190 0.096
V has 6 F at 1.70–1.97 Å; Pb has 6 F at 1.96–2.17 Å.

The relaxation of V2PbF14 on the coarser k-mesh, printed by the script:
step   energy/eV  volume/Å³  force/(eV/Å)  pressure/GPa  cycles
   1  -172.06833    225.333        0.6741         2.033      12
   2  -172.07733    220.856        0.6837         2.363      13
   3   -172.1239    219.595        0.0749        -0.119      13
   4  -172.12405    220.585        0.0982        -0.155      12
   5  -172.13107    220.329         0.026         0.045      13
   6  -172.12969    220.422        0.0396        -0.039      13
   7  -172.13239    219.659        0.0155         0.058      12

VASP's OSZICAR for V2PbF14, on the final 5×5×3 k-mesh:
       N       E                     dE             d eps       ncg     rms          rms(c)
DAV:   1    -0.172748257878E+03   -0.17275E+03   -0.26444E+00 10904   0.354E+01    0.582E+00
DAV:   2    -0.172712857671E+03    0.35400E-01   -0.20816E+00 13256   0.391E+01    0.673E+00
DAV:   3    -0.172139918660E+03    0.57294E+00   -0.45396E-01 12952   0.220E+01    0.125E+00
DAV:   4    -0.172133656131E+03    0.62625E-02   -0.79122E-02 13032   0.273E+00    0.565E-01
DAV:   5    -0.172132673919E+03    0.98221E-03   -0.66471E-03 13672   0.125E+00    0.240E-01
DAV:   6    -0.172132485056E+03    0.18886E-03   -0.24614E-03 13208   0.612E-01    0.652E-02
DAV:   7    -0.172132482426E+03    0.26297E-05   -0.27083E-04 13696   0.228E-01    0.221E-02
DAV:   8    -0.172132489247E+03   -0.68206E-05   -0.14913E-05  6800   0.475E-02    0.869E-03
DAV:   9    -0.172132489001E+03    0.24584E-06   -0.79166E-06  4880   0.531E-02
   1 F= -.17213249E+03 E0= -.17213249E+03  d E =-.349912E-99

V2PbF12, as DFT relaxed it:
C2/c; a 19.024, b 4.730, c 9.237, α 90.0, β 110.3, γ 90.0
V 8f 0.360 0.122 0.961
Pb 4e 0.000 0.032 0.250
F 8f 0.376 0.831 0.861
F 8f 0.364 0.574 0.582
F 8f 0.068 0.469 0.361
F 8f 0.197 0.208 0.201
F 8f 0.446 0.291 0.938
F 8f 0.290 0.023 0.513
V has 6 F at 1.71–1.89 Å; Pb has 8 F at 2.46–2.93 Å.

The relaxation of V2PbF12 on the coarser k-mesh, printed by the script:
step   energy/eV  volume/Å³  force/(eV/Å)  pressure/GPa  cycles
   1  -329.37071    396.208        0.3537          1.21      12
   2   -329.3729    388.337        0.3747         1.794      12
   3  -329.41146    390.648        0.0487          0.14      12
   4  -329.40662    390.576        0.0857        -0.275      12
   5  -329.41582    389.845        0.0181        -0.024      13

VASP's OSZICAR for V2PbF12, on the final 5×3×3 k-mesh:
       N       E                     dE             d eps       ncg     rms          rms(c)
DAV:   1    -0.330341459235E+03   -0.33034E+03   -0.72501E+00 14016   0.332E+01    0.775E+00
DAV:   2    -0.330577678611E+03   -0.23622E+00   -0.34822E+00 13356   0.436E+01    0.796E+00
DAV:   3    -0.329417590648E+03    0.11601E+01   -0.74036E-01 13348   0.188E+01    0.109E+00
DAV:   4    -0.329416453656E+03    0.11370E-02   -0.11901E-01 14124   0.380E+00    0.595E-01
DAV:   5    -0.329416607220E+03   -0.15356E-03   -0.32984E-02 14534   0.118E+00    0.457E-01
DAV:   6    -0.329415802002E+03    0.80522E-03   -0.19569E-03 12188   0.797E-01    0.172E-01
DAV:   7    -0.329415955467E+03   -0.15347E-03   -0.24660E-03 13921   0.497E-01    0.105E-01
DAV:   8    -0.329415797459E+03    0.15801E-03   -0.44833E-04 13668   0.329E-01    0.162E-02
DAV:   9    -0.329415809691E+03   -0.12232E-04   -0.11066E-04 11397   0.707E-02    0.157E-02
DAV:  10    -0.329415812881E+03   -0.31901E-05   -0.31125E-06  4324   0.380E-02
   1 F= -.32941581E+03 E0= -.32941581E+03  d E =-.166293E-99

VF5, as DFT relaxed it:
P21/c; a 5.232, b 4.757, c 11.881, α 90.0, β 99.4, γ 90.0
V 4e 0.335 0.218 0.141
F 4e 0.165 0.921 0.099
F 4e 0.256 0.403 0.017
F 4e 0.101 0.367 0.208
F 4e 0.372 0.899 0.892
F 4e 0.452 0.033 0.289
V has 6 F at 1.70–1.97 Å.

The relaxation of VF5 on the coarser k-mesh, printed by the script:
step   energy/eV  volume/Å³  force/(eV/Å)  pressure/GPa  cycles
   1  -190.31555    299.558        0.2924         1.101       9
   2   -190.3252    293.607        0.2961         1.379      11
   3  -190.34162    291.396        0.0414         0.104      12
   4  -190.34038    292.059        0.0594         -0.25      13
   5  -190.34345    291.742        0.0077        -0.018      13

VASP's OSZICAR for VF5, on the final 5×5×2 k-mesh:
       N       E                     dE             d eps       ncg     rms          rms(c)
DAV:   1    -0.190483785067E+03   -0.19048E+03   -0.37615E+00  7650   0.214E+01    0.309E+00
DAV:   2    -0.190525215892E+03   -0.41431E-01   -0.70742E-01  8416   0.195E+01    0.365E+00
DAV:   3    -0.190346796620E+03    0.17842E+00   -0.14025E-01  8584   0.108E+01    0.724E-01
DAV:   4    -0.190346063743E+03    0.73288E-03   -0.22305E-02  8816   0.139E+00    0.391E-01
DAV:   5    -0.190345730096E+03    0.33365E-03   -0.38766E-03  8872   0.551E-01    0.139E-01
DAV:   6    -0.190345706124E+03    0.23971E-04   -0.42383E-04  8616   0.231E-01    0.464E-02
DAV:   7    -0.190345702594E+03    0.35306E-05   -0.17395E-04  8224   0.122E-01    0.181E-02
DAV:   8    -0.190345699772E+03    0.28214E-05   -0.17121E-05  3408   0.730E-02
   1 F= -.19034570E+03 E0= -.19034570E+03  d E =-.560760E-60

PbF4, as DFT relaxed it:
I4/mmm; a 4.282, b 4.282, c 7.733, α 90.0, β 90.0, γ 90.0
Pb 2a 0.000 0.000 0.000
F 4e 0.000 0.000 0.745
F 4c 0.500 0.000 0.000
Pb has 6 F at 1.97–2.14 Å.

The relaxation of PbF4 on the coarser k-mesh, printed by the script:
step  energy/eV  volume/Å³  force/(eV/Å)  pressure/GPa  cycles
   1  -77.01685      77.46        0.0521        -1.451       8
   2  -77.03473     75.916        0.0727        -1.042       9
   3  -77.06047      73.03        0.1163        -0.364      10
   4  -77.06671     70.084        0.0988         0.586      10
   5  -77.06816      70.91         0.001        -0.047      11

VASP's OSZICAR for PbF4, on the final 6×6×6 k-mesh:
       N       E                     dE             d eps       ncg     rms          rms(c)
DAV:   1    -0.770936365184E+02   -0.77094E+02   -0.86508E-01  3520   0.122E+01    0.121E+00
DAV:   2    -0.770681098258E+02    0.25527E-01   -0.15275E-01  4800   0.494E+00    0.462E-01
DAV:   3    -0.770682482214E+02   -0.13840E-03   -0.98572E-03  4512   0.106E+00    0.259E-01
DAV:   4    -0.770682306468E+02    0.17575E-04   -0.20297E-03  4336   0.470E-01    0.670E-02
DAV:   5    -0.770682167281E+02    0.13919E-04   -0.41919E-04  4720   0.249E-01    0.224E-02
DAV:   6    -0.770682142664E+02    0.24617E-05   -0.54080E-05  4720   0.842E-02    0.841E-03
DAV:   7    -0.770682150230E+02   -0.75666E-06   -0.48790E-06  4304   0.230E-02
   1 F= -.77068215E+02 E0= -.77068215E+02  d E =-.368159E-81
